# Thermoelectric transport: Mg5Sb4S2O9, polymorph F1

The nominal charges in Mg5Sb4S2O9 are Mg +2, Sb +3, S -2 and O -2.

Seebeck coefficient from the bands alone at 300 K, by net doping, for F1-1 with a gap of 4.03 eV, in μV/K (VASP, r²SCAN without spin–orbit coupling; BoltzTraP2; ± is the largest change with a tenth of the k-points left out)
| State | Carriers | 10¹⁸ per cm³ | 10¹⁹ | 10²⁰ | 10¹⁹, with the rate following the density of states |
| --- | --- | --- | --- | --- | --- |
| F1-1 | holes | +561 | +364 ± 1 | +178 | +305 |
| F1-1 | electrons | −667 | −469 ± 14 | −273 | −414 |

No power factor or zT
Neither is given for holes and electrons, since their scattering wasn't calculated.
